# Excerpts of the DFT runs: Li2Cr2AsBr5

Calculated with VASP (r²SCAN+rVV10).

The nominal charges in Li2Cr2AsBr5 are Li +1, Cr +3, As -3 and Br -1.

VASP, the last line of OSZICAR for every state that had DFT:
polymorph S634, state S634, 20 atoms: 1 F= -.26405657E+03 E0= -.26405657E+03  d E =-.759485E-20  mag=    12.0000
    E0 / atoms = -264.05657 / 20 = -13.20283 eV
polymorph S8, state S8, 60 atoms: 1 F= -.79112851E+03 E0= -.79109450E+03  d E =-.680245E-01  mag=    45.9986
    E0 / atoms = -791.09450 / 60 = -13.18491 eV
polymorph S11, state S11, 60 atoms: 1 F= -.79111904E+03 E0= -.79108535E+03  d E =-.673869E-01  mag=    45.9995
    E0 / atoms = -791.08535 / 60 = -13.18476 eV
polymorph F2, state F2-1, 20 atoms: 1 F= -.26366653E+03 E0= -.26366653E+03  d E =-.861831E-26  mag=    15.9994
    E0 / atoms = -263.66653 / 20 = -13.18333 eV
polymorph F1, state F1-1, 20 atoms: 1 F= -.26366292E+03 E0= -.26366292E+03  d E =-.170556E-11  mag=    15.9984
    E0 / atoms = -263.66292 / 20 = -13.18315 eV
polymorph S15, state S15, 20 atoms: 1 F= -.26365161E+03 E0= -.26365161E+03  d E =-.985765E-17  mag=    15.9993
    E0 / atoms = -263.65161 / 20 = -13.18258 eV
polymorph S7, state S7, 20 atoms: 1 F= -.26364850E+03 E0= -.26364850E+03  d E =-.243408E-19  mag=    15.9982
    E0 / atoms = -263.64850 / 20 = -13.18243 eV
polymorph S9, state S9, 20 atoms: 1 F= -.26364531E+03 E0= -.26364531E+03  d E =-.820512E-16  mag=    15.9982
    E0 / atoms = -263.64531 / 20 = -13.18227 eV
polymorph S12, state S12, 20 atoms: 1 F= -.26364326E+03 E0= -.26364326E+03  d E =-.116805E-22  mag=    15.9999
    E0 / atoms = -263.64326 / 20 = -13.18216 eV
polymorph F3, state F3-1, 20 atoms: 1 F= -.26361678E+03 E0= -.26361678E+03  d E =-.910442E-14  mag=    15.9996
    E0 / atoms = -263.61678 / 20 = -13.18084 eV
polymorph F3, state S36, 40 atoms: 1 F= -.52721206E+03 E0= -.52720012E+03  d E =-.238842E-01  mag=    29.9995
    E0 / atoms = -527.20012 / 40 = -13.18000 eV
polymorph S13, state S13, 20 atoms: 1 F= -.26359627E+03 E0= -.26359627E+03  d E =-.121724E-30  mag=    16.0014
    E0 / atoms = -263.59627 / 20 = -13.17981 eV
polymorph F2, state F2-7, 60 atoms: 1 F= -.79067934E+03 E0= -.79067934E+03  d E =-.464734E-18  mag=    47.9991
    E0 / atoms = -790.67934 / 60 = -13.17799 eV
polymorph F3, state F3-6, 60 atoms: 1 F= -.79066233E+03 E0= -.79066233E+03  d E =-.152771E-14  mag=    48.0027
    E0 / atoms = -790.66233 / 60 = -13.17771 eV
polymorph F1, state F1-33, 60 atoms: 1 F= -.79060674E+03 E0= -.79060674E+03  d E =-.186573E-11  mag=    47.9980
    E0 / atoms = -790.60674 / 60 = -13.17678 eV
polymorph F3, state F3-14, 60 atoms: 1 F= -.79048336E+03 E0= -.79048336E+03  d E =-.233917E-24  mag=    47.9991
    E0 / atoms = -790.48336 / 60 = -13.17472 eV
polymorph F2, state F2-19, 60 atoms: 1 F= -.79046579E+03 E0= -.79046579E+03  d E =-.116815E-16  mag=    48.0006
    E0 / atoms = -790.46579 / 60 = -13.17443 eV
polymorph S289, state S289, 20 atoms: 1 F= -.26342170E+03 E0= -.26342170E+03  d E =-.677521E-22  mag=    15.9969
    E0 / atoms = -263.42170 / 20 = -13.17108 eV
polymorph F1, state F1-14, 60 atoms: 1 F= -.79024114E+03 E0= -.79022837E+03  d E =-.255361E-01  mag=    48.0026
    E0 / atoms = -790.22837 / 60 = -13.17047 eV
polymorph F2, state F2-51, 60 atoms: 1 F= -.79021275E+03 E0= -.79021275E+03  d E =-.776081E-11  mag=    47.9995
    E0 / atoms = -790.21275 / 60 = -13.17021 eV
polymorph F3, state F3-58, 60 atoms: 1 F= -.79019118E+03 E0= -.79018256E+03  d E =-.172264E-01  mag=    48.0003
    E0 / atoms = -790.18256 / 60 = -13.16971 eV
polymorph F1, state F1-88, 60 atoms: 1 F= -.78977392E+03 E0= -.78975629E+03  d E =-.352602E-01  mag=    48.0000
    E0 / atoms = -789.75629 / 60 = -13.16260 eV
polymorph F1, state F1-SQS, 60 atoms: 1 F= -.78550043E+03 E0= -.78550022E+03  d E =-.416779E-03  mag=    48.0078
    E0 / atoms = -785.50022 / 60 = -13.09167 eV
The same for the competing phases that are in no reaction up to 1200 K:
Br4Cr2 (a lone molecule), 6 atoms: 1 F= -.87796591E+02 E0= -.87796591E+02  d E =-.835689E-20  mag=     8.0000
    E0 / atoms = -87.79659 / 6 = -14.63277 eV
BrLi (a lone molecule), 2 atoms: 1 F= -.18454312E+02 E0= -.18454312E+02  d E =-.120193E-43
    E0 / atoms = -18.45431 / 2 = -9.22716 eV

VASP's OSZICAR for state S634:
       N       E                     dE             d eps       ncg     rms          rms(c)
DAV:   1     0.369691178216E+04    0.36969E+04   -0.66433E+04 12616   0.384E+03
DAV:   2     0.738327536837E+03   -0.29586E+04   -0.27351E+04 12392   0.161E+03
DAV:   3    -0.137854085664E+03   -0.87618E+03   -0.81936E+03 15240   0.610E+02
DAV:   4    -0.299814061986E+03   -0.16196E+03   -0.15526E+03 15544   0.307E+02
DAV:   5    -0.318958015225E+03   -0.19144E+02   -0.18546E+02 16824   0.112E+02
DAV:   6    -0.320707373116E+03   -0.17494E+01   -0.16731E+01 15608   0.262E+01    0.376E+01
DAV:   7    -0.261609721769E+03    0.59098E+02   -0.62872E+01 14816   0.122E+02    0.168E+01
DAV:   8    -0.263721086916E+03   -0.21114E+01   -0.20236E+01 15800   0.351E+01    0.142E+01
DAV:   9    -0.263995188453E+03   -0.27410E+00   -0.20655E+00 15096   0.223E+01    0.104E+01
DAV:  10    -0.263809387345E+03    0.18580E+00   -0.23049E+00 15264   0.118E+01    0.360E+00
DAV:  11    -0.264072217834E+03   -0.26283E+00   -0.57731E-01 16064   0.558E+00    0.223E+00
DAV:  12    -0.264062284354E+03    0.99335E-02   -0.80071E-02 15888   0.515E+00    0.111E+00
DAV:  13    -0.264058747012E+03    0.35373E-02   -0.51007E-02 16544   0.287E+00    0.429E-01
DAV:  14    -0.264056388632E+03    0.23584E-02   -0.10313E-02 15096   0.103E+00    0.141E-01
DAV:  15    -0.264056598512E+03   -0.20988E-03   -0.28987E-03 15448   0.348E-01    0.785E-02
DAV:  16    -0.264056558366E+03    0.40146E-04   -0.30341E-04 14712   0.198E-01    0.488E-02
DAV:  17    -0.264056551442E+03    0.69237E-05   -0.22481E-04 13640   0.130E-01    0.215E-02
DAV:  18    -0.264056565888E+03   -0.14446E-04   -0.74317E-05 12872   0.729E-02    0.133E-02
DAV:  19    -0.264056567673E+03   -0.17847E-05   -0.37972E-06  6992   0.397E-02
   1 F= -.26405657E+03 E0= -.26405657E+03  d E =-.759485E-20  mag=    12.0000

VASP's OUTCAR for state S634, positions and forces, with the atoms in the order Li Li Li Li Cr Cr Cr Cr As As Br Br Br Br Br Br Br Br Br Br:
 POSITION                                       TOTAL-FORCE (eV/Angst)
 -----------------------------------------------------------------------------------
      3.28848      5.20481      5.12047         0.000720      0.005780      0.009390
      6.52619      7.17444      7.23806        -0.005438     -0.001289      0.000091
      1.49688      1.12482      4.14488         0.001049     -0.005240     -0.002282
      5.79431      4.84671      3.23023        -0.007985     -0.008230     -0.002386
      2.61481      6.89091      1.10914        -0.001369      0.000241      0.003894
      5.71142      0.90586      1.05644         0.002656      0.002498      0.001046
      3.43350      9.20419      7.47588         0.001857      0.000190     -0.004551
      6.52309      3.17353      7.44328        -0.001185      0.000794     -0.004466
      4.52533      2.91019      8.88949         0.003632      0.006008      0.000645
      7.73337      9.51067      8.89264        -0.000411     -0.006426     -0.000583
      4.53356      7.44984      8.92490         0.003542      0.008017     -0.001096
      7.67072      4.95879      8.81756         0.000067     -0.006181     -0.000856
      6.76410      2.72422      2.54226         0.000484     -0.001930     -0.000942
      3.42328      4.93703      2.65944         0.001538      0.007128      0.001404
      5.67386      5.12185      5.81613         0.000390     -0.003749      0.000375
      2.36970      7.35315      5.90356        -0.002712      0.004732     -0.000670
      6.81559      7.12002      2.60809         0.001834      0.000202     -0.005221
      3.61059      0.70824      2.56691        -0.001038     -0.001359     -0.004842
      5.54203      9.31739      5.94168         0.000998      0.001292      0.005999
      2.32797      2.96511      5.89773         0.001371     -0.002477      0.005051
 -----------------------------------------------------------------------------------
    total drift:                               -0.025060     -0.004439      0.012422
